# A search for the first decomposition for S2: Ce3Sc5Al8O24

Its self-consistent runs, the preliminary ones and those for corrections included. Energies and band edges depend on the program, functional, cutoff and k-points. VASP's pressures are less well converged than its energies
| Program | Functional | Cutoff (eV) | Cell | Å³/atom | k-points | Energy (eV) | Pressure (GPa) | Largest force (eV/Å) |
| --- | --- | --- | --- | --- | --- | --- | --- | --- |
| VASP | r2scan+rvv10 (spin) | 500 | Al4O6 | 8.514 | 13 | −95.09788 |  | 0.0292 |
| VASP | r2scan+rvv10 | 600 | Al4O6 | 8.441 | 10 | −95.10422 | 0.030 | 0.0027 |
| VASP | r2scan+rvv10 | 600 | Al4O6 | 8.441 | 32 | −95.10554 | 0.064 | 0.0028 |
| VASP | r2scan+rvv10 (spin) | 500 | Sc6Al2O12 | 11.014 | 6 | −239.67618 |  | 0.1189 |
| VASP | r2scan+rvv10 | 600 | Sc6Al2O12 | 10.898 | 6 | −239.73476 | 0.063 | 0.0098 |
| VASP | r2scan+rvv10 | 600 | Sc6Al2O12 | 10.898 | 20 | −239.73561 | 0.031 | 0.0108 |
| VASP | r2scan+rvv10 (spin) | 500 | Sc1Al3 | 17.205 | 10 | −35.51812 |  | 0.0000 |
| VASP | r2scan+rvv10 | 600 | Sc1Al3 | 16.955 | 10 | −35.45157 | 0.114 | 0.0000 |
| VASP | r2scan+rvv10 | 600 | Sc1Al3 | 16.955 | 70 | −35.51518 | −0.018 | 0.0000 |
| VASP | r2scan+rvv10 (spin) | 500 | Sc16O24 | 11.878 | 4 | −512.31870 |  | 0.0277 |
| VASP | r2scan+rvv10 | 600 | Sc16O24 | 11.799 | 3 | −512.43558 | 0.030 | 0.0024 |
| VASP | r2scan+rvv10 | 600 | Sc16O24 | 11.799 | 8 | −512.43739 | 0.024 | 0.0014 |
